# Phonons of CrO2 in DFT: La2Cr5O18

Calculated with VASP (r²SCAN+rVV10) and phonopy.

## The displacements

| Run | Atom | Displacement (Å) | Energy above the undisplaced cell (meV) | Restoring force over displacement (eV/Å²) | Electronic steps |
| --- | --- | --- | --- | --- | --- |
| 1 | O 1 | 0.0167 0.0000 0.0111 | 4.03 | 14.497 | 27 |
| 2 | Cr 65 | 0.0167 0.0000 0.0111 | 5.51 | 22.080 | 27 |
| 3 | O 1 | −0.0167 0.0000 −0.0111 | 3.99 | 14.865 | 28 |
| 4 | Cr 65 | −0.0167 0.0000 −0.0111 | 5.52 | 22.009 | 25 |

## The run that the report quotes

```
DAV:  21    -0.111289911225E+04    0.11211E-03   -0.13275E-03 57752   0.202E-01    0.202E-01
DAV:  22    -0.111289891014E+04    0.20211E-03   -0.70169E-04 56920   0.247E-01    0.671E-02
DAV:  23    -0.111289894065E+04   -0.30509E-04   -0.25722E-04 54976   0.883E-02    0.520E-02
DAV:  24    -0.111289894387E+04   -0.32196E-05   -0.12443E-04 49968   0.481E-02    0.158E-02
DAV:  25    -0.111289894716E+04   -0.32874E-05   -0.21627E-05 32696   0.255E-02    0.100E-02
DAV:  26    -0.111289895012E+04   -0.29596E-05   -0.67219E-06 26528   0.172E-02    0.540E-03
DAV:  27    -0.111289895170E+04   -0.15828E-05   -0.36738E-06 25776   0.148E-02
   1 F= -.11128990E+04 E0= -.11128709E+04  d E =-.561219E-01  mag=    64.0001
```

```
  FREE ENERGIE OF THE ION-ELECTRON SYSTEM (eV)
  ---------------------------------------------------
  free  energy   TOTEN  =     -1112.89895170 eV

  energy  without entropy=    -1112.84282983  energy(sigma->0) =    -1112.87089076
 POSITION                                       TOTAL-FORCE (eV/Angst)
 -----------------------------------------------------------------------------------
      3.06232     -5.71879      5.82271         0.036413      0.005663      0.031039
      3.06232     -5.71879      8.73407         0.039264      0.008789      0.052810
      3.06232      3.06232      5.82271        -0.004837     -0.006353     -0.002206
      3.06232      3.06232      8.73407        -0.005823     -0.007376     -0.001386
      7.45287      3.06232     11.64542        -0.007869     -0.007494      0.000177
      7.45287     -5.71879      8.73407        -0.007998     -0.007238      0.000125
      7.45287     -5.71879     11.64542        -0.013852     -0.007343     -0.004214
      7.45287      3.06232      8.73407        -0.011440     -0.007091      0.004277
      3.06232     -1.32824      5.82271        -0.007178     -0.007492      0.000661
      3.06232     -1.32824      8.73407        -0.007019     -0.007653     -0.000373
      3.06232     -1.32824     11.64542        -0.006375     -0.004495      0.002340
      3.06232     -1.32824      2.91136        -0.006084     -0.002091     -0.002203
      7.45287     -1.32824      5.82271        -0.008563     -0.009291      0.001495
      7.45287     -1.32824      8.73407        -0.005055     -0.005771      0.001514
      7.45287     -1.32824     11.64542        -0.007052     -0.007068     -0.000172
      7.45287     -1.32824     14.55678        -0.007256     -0.007312     -0.000364
      3.52352      0.86704     13.10110         0.049408     -0.020034      0.025076
      3.52352      0.86704      4.36703         0.008095     -0.004590     -0.007337
      3.52352      0.86704      7.27839         0.008101     -0.007784      0.000184
      3.52352      0.86704     10.18975         0.011298     -0.007962     -0.001320
      7.91407      0.86704     13.10110         0.006783     -0.007346     -0.000548
      7.91407      0.86704     16.01246         0.004028     -0.009477     -0.001806
      7.91407      0.86704      7.27839         0.002091     -0.010776      0.001949
      7.91407      0.86704     10.18975         0.008043     -0.007053     -0.000911
      3.52352     -3.52352      7.27839         0.006373     -0.009407      0.002052
      3.52352     -3.52352     10.18975         0.004565     -0.012462     -0.003010
      3.52352      5.25759      7.27839         0.007561     -0.007655     -0.000498
      3.52352      5.25759     10.18975         0.007109     -0.008270      0.000360
      7.91407      5.25759     13.10110         0.007786     -0.007133     -0.001275
      7.91407     -3.52352     10.18975         0.006352     -0.005183      0.000170
      7.91407     -3.52352     13.10110         0.002741     -0.003487      0.000794
      7.91407      5.25759     10.18975         0.005485     -0.004209      0.003425
      1.32824     -7.45287      5.82271         0.048698      0.018206      0.044189
      1.32824      1.32824      2.91136         0.052059      0.021602      0.028936
      1.32824      1.32824      5.82271         0.008535      0.007272     -0.001532
      1.32824      1.32824      8.73407         0.009709      0.008378     -0.002292
      5.71879      1.32824     11.64542         0.003187      0.007865      0.003963
      5.71879     -7.45287      8.73407         0.000542      0.007570     -0.004377
      5.71879      1.32824      5.82271         0.006616      0.007548     -0.000223
      5.71879      1.32824      8.73407         0.006831      0.007368      0.000155
      1.32824     -3.06232      5.82271         0.008611      0.012755     -0.002354
      1.32824     -3.06232      8.73407         0.008259      0.010113      0.001912
      1.32824      5.71879      5.82271         0.007528      0.007229     -0.000505
      1.32824     -3.06232      2.91136         0.007286      0.007361      0.000396
      5.71879     -3.06232      5.82271         0.009398      0.008925      0.001378
      5.71879     -3.06232      8.73407         0.006313      0.005850      0.001199
      5.71879     -3.06232     11.64542         0.007168      0.007435     -0.000545
      5.71879      5.71879      8.73407         0.007342      0.007575     -0.000294
      0.86704     -5.25759      7.27839         0.033045     -0.003241      0.025819
      0.86704      3.52352      4.36703        -0.003092      0.006856     -0.000949
      0.86704      3.52352      7.27839        -0.006499      0.007102      0.000863
      0.86704     -5.25759      4.36703        -0.006495      0.010024     -0.006510
      5.25759     -5.25759      7.27839        -0.012683      0.003958      0.002655
      5.25759     -5.25759     10.18975        -0.010501      0.005061     -0.001240
      5.25759      3.52352      7.27839        -0.007845      0.007591      0.000112
      5.25759      3.52352     10.18975        -0.006400      0.007611     -0.000205
      0.86704     -0.86704      7.27839        -0.007028      0.007173      0.000101
      0.86704     -0.86704     10.18975        -0.009878      0.002561     -0.002391
      0.86704     -0.86704      1.45568        -0.008103      0.005575      0.002513
      0.86704     -0.86704      4.36703        -0.007450      0.006527      0.000999
      5.25759     -0.86704      7.27839        -0.006784      0.007680     -0.000631
      5.25759     -0.86704     10.18975        -0.009101      0.010620      0.004173
      5.25759     -0.86704     13.10110        -0.011917      0.011456      0.001387
      5.25759     -0.86704      4.36703        -0.008133      0.009704      0.000819
      2.21195     -6.58583      7.28944        -0.324509     -0.006244     -0.309699
      2.19528      2.19528      4.36703        -0.043538     -0.017587      0.073365
      2.19528      2.19528      7.27839        -0.002990     -0.000162     -0.000320
      2.19528      2.19528     10.18975        -0.042016     -0.017116      0.070979
      6.58583      2.19528     13.10110         0.008337     -0.000173     -0.001227
      6.58583     -6.58583     10.18975         0.004976      0.000352      0.004726
      6.58583      2.19528      7.27839         0.008071     -0.000163     -0.001222
      6.58583      2.19528     10.18975         0.000218      0.001337     -0.002155
      2.19528     -2.19528      7.27839        -0.004022     -0.000043     -0.001274
      2.19528     -2.19528     10.18975        -0.003027      0.003109      0.000368
      2.19528      6.58583      7.27839        -0.004123     -0.000267     -0.001272
      2.19528     -2.19528      4.36703        -0.001892     -0.001669      0.002282
      6.58583     -2.19528      7.27839         0.000392     -0.001790     -0.001362
      6.58583     -2.19528     10.18975         0.000824     -0.001474     -0.000029
      6.58583     -2.19528     13.10110         0.003689     -0.003507      0.000057
      6.58583      6.58583     10.18975         0.000717     -0.001569      0.000016
      4.39055      0.00000     11.64542         0.016927     -0.025958     -0.048222
      4.39055      0.00000      2.91136         0.025082     -0.034585      0.036642
      4.39055      0.00000      5.82271         0.002656     -0.001765      0.001799
      4.39055      0.00000      8.73407         0.000036      0.000968      0.001860
      0.00000      0.00000      5.82271         0.001438      0.000298     -0.000009
      0.00000      0.00000      8.73407         0.001353      0.000107      0.003647
      0.00000      0.00000      0.00000         0.047373      0.056466      0.000556
      0.00000      0.00000      2.91136        -0.007355      0.001978     -0.011972
      4.39055     -4.39055      5.82271        -0.007124      0.002294     -0.011957
      4.39055     -4.39055      8.73407         0.048883      0.058501      0.000256
      4.39055      4.39055      5.82271         0.001389      0.000310      0.003891
      4.39055      4.39056      8.73407         0.001356      0.000228     -0.000175
      0.00000      4.39056      5.82271        -0.000051      0.001132      0.001790
      0.00000     -4.39055      2.91136         0.002504     -0.001519      0.001739
      0.00000     -4.39055      5.82271         0.024100     -0.033075      0.035233
      0.00000      4.39055      2.91136         0.016011     -0.025282     -0.046659
 -----------------------------------------------------------------------------------
    total drift:                               -0.003866     -0.001520     -0.007148
```

## Frequencies at the wave vectors that the supercell holds, in THz

(0.000, 0.500, 0.500): 3.50 3.50 5.26 5.26 9.80 9.80 10.66 10.66 13.98 13.98 14.54 14.54 15.95 15.95 17.86 17.86 19.27 19.27

(0.250, 0.250, −0.250): 4.70 5.69 7.65 7.69 9.61 10.80 10.86 11.16 11.58 12.97 14.75 14.97 16.02 16.73 17.08 17.47 19.16 20.34

(0.000, 0.500, 0.000): 5.08 5.08 6.29 6.29 8.82 8.82 10.99 10.99 13.86 13.86 14.14 14.14 15.92 15.92 17.76 17.76 20.41 20.41

(0.500, 0.500, 0.500): 6.31 6.31 8.31 8.31 9.01 9.01 10.90 10.90 13.27 13.27 15.17 15.17 16.35 16.35 16.46 16.46 20.35 20.35

(0.500, 0.000, 0.500): 6.42 6.42 7.03 7.03 10.00 10.00 11.23 11.23 13.74 13.74 15.46 15.46 16.15 16.15 17.59 17.59 19.13 19.13

(0.500, 0.000, 0.000): 7.25 7.25 8.02 8.02 11.11 11.11 11.33 11.33 13.23 13.23 14.99 14.99 16.08 16.08 16.80 16.80 19.74 19.74
